# A search under pressure: LiLaYGe3Se9Cl

DFT here is VASP in r²SCAN+rVV10.

P1 at 1 GPa, as DFT relaxed it:
P1; a 6.352, b 8.909, c 14.869, α 88.8, β 87.5, γ 73.7
Li 0.923 0.084 0.947
Li 0.916 0.090 0.443
La 0.352 0.458 0.807
La 0.468 0.921 0.720
Y 0.360 0.445 0.306
Y 0.467 0.927 0.219
Ge 0.764 0.731 0.927
Ge 0.052 0.638 0.586
Ge 0.964 0.235 0.688
Ge 0.750 0.731 0.416
Ge 0.066 0.638 0.097
Ge 0.973 0.232 0.192
Se 0.784 0.877 0.548
Se 0.398 0.635 0.626
Se 0.902 0.519 0.712
Se 0.611 0.217 0.675
Se 0.193 0.108 0.573
Se 0.154 0.177 0.824
Se 0.906 0.862 0.812
Se 0.403 0.751 0.898
Se 0.012 0.486 0.973
Se 0.794 0.877 0.059
Se 0.411 0.636 0.140
Se 0.925 0.513 0.220
Se 0.614 0.220 0.179
Se 0.204 0.100 0.077
Se 0.176 0.167 0.325
Se 0.874 0.877 0.305
Se 0.393 0.744 0.381
Se 0.009 0.488 0.461
Cl 0.603 0.290 0.936
Cl 0.601 0.303 0.431
Li has 5 Se/Cl at 2.33–2.89 Å; La has 7 Se/Cl at 2.70–3.18 Å; Y has 7 Se/Cl at 2.55–3.08 Å; Ge has 4 Se at 2.29–2.48 Å.

VASP's OSZICAR for P1 at 1 GPa, and the stress from its OUTCAR, to which the script adds a correction for the finite basis (the Pulay stress):
       N       E                     dE             d eps       ncg     rms          rms(c)
DAV:   1    -0.488539981441E+03   -0.48854E+03   -0.70154E+00  7536   0.166E+01    0.309E+00
DAV:   2    -0.488495554225E+03    0.44427E-01   -0.86596E-01  8944   0.748E+00    0.263E+00
DAV:   3    -0.488495808827E+03   -0.25460E-03   -0.18083E-01  8976   0.217E+00    0.201E+00
DAV:   4    -0.488495202609E+03    0.60622E-03   -0.31655E-02  9216   0.124E+00    0.101E+00
DAV:   5    -0.488496963041E+03   -0.17604E-02   -0.18079E-02  8944   0.715E-01    0.255E-01
DAV:   6    -0.488497117350E+03   -0.15431E-03   -0.34216E-03  9088   0.377E-01    0.258E-01
DAV:   7    -0.488497160814E+03   -0.43464E-04   -0.53705E-04  9192   0.127E-01    0.210E-01
DAV:   8    -0.488497169550E+03   -0.87360E-05   -0.81342E-05  6824   0.692E-02
   1 F= -.48849717E+03 E0= -.48849717E+03  d E =-.205943E-11
  in kB      11.22678    10.67248     8.28351     0.00820     0.65642    -0.25696
  external pressure =       10.06 kB  Pullay stress =        0.00 kB

P2 at 1 GPa, as DFT relaxed it:
P1; a 6.340, b 8.933, c 14.802, α 88.8, β 87.5, γ 74.2
Li 0.908 0.090 0.948
Li 0.928 0.083 0.445
La 0.461 0.921 0.721
La 0.362 0.453 0.308
Y 0.357 0.446 0.807
Y 0.468 0.927 0.220
Ge 0.757 0.728 0.923
Ge 0.058 0.635 0.592
Ge 0.965 0.239 0.694
Ge 0.755 0.735 0.421
Ge 0.060 0.638 0.093
Ge 0.974 0.228 0.189
Se 0.799 0.876 0.554
Se 0.406 0.624 0.634
Se 0.915 0.520 0.721
Se 0.610 0.221 0.682
Se 0.192 0.117 0.576
Se 0.162 0.178 0.829
Se 0.888 0.877 0.813
Se 0.399 0.735 0.891
Se 0.019 0.488 0.966
Se 0.784 0.872 0.057
Se 0.405 0.643 0.134
Se 0.913 0.509 0.215
Se 0.617 0.213 0.175
Se 0.205 0.093 0.076
Se 0.171 0.165 0.324
Se 0.887 0.866 0.304
Se 0.393 0.758 0.389
Se 0.997 0.488 0.467
Cl 0.598 0.305 0.933
Cl 0.607 0.284 0.437
Li has 5 Se/Cl at 2.32–2.94 Å; La has 7 Se/Cl at 2.69–3.20 Å; Y has 7 Se/Cl at 2.55–3.07 Å; Ge has 4 Se at 2.30–2.48 Å.

VASP's OSZICAR for P2 at 1 GPa, and the stress from its OUTCAR, to which the script adds a correction for the finite basis (the Pulay stress):
       N       E                     dE             d eps       ncg     rms          rms(c)
DAV:   1    -0.488489351055E+03   -0.48849E+03   -0.70436E+00  7712   0.157E+01    0.299E+00
DAV:   2    -0.488466715331E+03    0.22636E-01   -0.87634E-01  9152   0.756E+00    0.272E+00
DAV:   3    -0.488463151315E+03    0.35640E-02   -0.13447E-01  8984   0.193E+00    0.199E+00
DAV:   4    -0.488460993095E+03    0.21582E-02   -0.44575E-02  9096   0.148E+00    0.810E-01
DAV:   5    -0.488463412758E+03   -0.24197E-02   -0.15164E-02  9240   0.565E-01    0.389E-01
DAV:   6    -0.488463522703E+03   -0.10995E-03   -0.17291E-03  9224   0.327E-01    0.338E-01
DAV:   7    -0.488463524843E+03   -0.21396E-05   -0.51002E-04  9032   0.119E-01    0.174E-01
DAV:   8    -0.488463542238E+03   -0.17395E-04   -0.17352E-04  8008   0.888E-02    0.330E-02
DAV:   9    -0.488463542298E+03   -0.59474E-07   -0.11028E-05  3928   0.451E-02
   1 F= -.48846354E+03 E0= -.48846354E+03  d E =-.148652E-17
  in kB      11.42473    10.66988     8.70806    -0.12668     0.59791    -0.31914
  external pressure =       10.27 kB  Pullay stress =        0.00 kB

P3 at 1 GPa, as DFT relaxed it:
P1; a 6.848, b 10.389, c 11.666, α 98.5, β 97.5, γ 93.2
Li 0.252 0.099 0.527
Li 0.754 0.606 0.020
La 0.459 0.953 0.058
La 0.566 0.729 0.416
Y 0.963 0.440 0.562
Y 0.060 0.246 0.914
Ge 0.110 0.791 0.517
Ge 0.425 0.370 0.464
Ge 0.085 0.928 0.251
Ge 0.607 0.302 0.017
Ge 0.924 0.886 0.966
Ge 0.581 0.425 0.747
Se 0.611 0.245 0.596
Se 0.881 0.714 0.626
Se 0.900 0.061 0.130
Se 0.402 0.899 0.612
Se 0.142 0.967 0.854
Se 0.414 0.991 0.321
Se 0.119 0.272 0.386
Se 0.658 0.128 0.875
Se 0.913 0.942 0.417
Se 0.105 0.752 0.094
Se 0.358 0.238 0.119
Se 0.389 0.550 0.621
Se 0.906 0.405 0.105
Se 0.663 0.439 0.359
Se 0.911 0.487 0.815
Se 0.629 0.778 0.879
Se 0.142 0.617 0.370
Se 0.406 0.446 0.911
Cl 0.111 0.224 0.681
Cl 0.608 0.719 0.174
Li has 6 Se/Cl at 2.37–2.89 Å; La has 8 Se/Cl at 2.86–3.53 Å; Y has 7 or 8 Se/Cl at 2.76–3.40 Å; Ge has 4 Se at 2.29–2.46 Å.

VASP's OSZICAR for P3 at 1 GPa, and the stress from its OUTCAR, to which the script adds a correction for the finite basis (the Pulay stress):
       N       E                     dE             d eps       ncg     rms          rms(c)
DAV:   1    -0.488380677657E+03   -0.48838E+03   -0.70528E+00  7472   0.164E+01    0.297E+00
DAV:   2    -0.488330340103E+03    0.50338E-01   -0.91847E-01  8968   0.764E+00    0.269E+00
DAV:   3    -0.488329355057E+03    0.98505E-03   -0.17147E-01  9080   0.213E+00    0.203E+00
DAV:   4    -0.488329069537E+03    0.28552E-03   -0.33616E-02  9128   0.130E+00    0.934E-01
DAV:   5    -0.488331128600E+03   -0.20591E-02   -0.17527E-02  9240   0.662E-01    0.286E-01
DAV:   6    -0.488331324092E+03   -0.19549E-03   -0.31158E-03  9120   0.358E-01    0.272E-01
DAV:   7    -0.488331383159E+03   -0.59067E-04   -0.51702E-04  9240   0.124E-01    0.210E-01
DAV:   8    -0.488331395764E+03   -0.12605E-04   -0.12663E-04  7672   0.936E-02    0.968E-02
DAV:   9    -0.488331405013E+03   -0.92494E-05   -0.43778E-05  4728   0.498E-02
   1 F= -.48833141E+03 E0= -.48833141E+03  d E =-.817903E-32
  in kB      10.43850    10.39543    10.80107    -0.48374     0.74270     0.51109
  external pressure =       10.55 kB  Pullay stress =        0.00 kB

GeSe2 at 1 GPa, as DFT relaxed it:
I-42d; a 5.629, b 5.629, c 9.816, α 90.0, β 90.0, γ 90.0
Ge 4b 0.500 0.500 0.000
Se 8d 0.258 0.250 0.625
Ge has 4 Se at 2.37 Å.

VASP's OSZICAR for GeSe2 at 1 GPa, and the stress from its OUTCAR, to which the script adds a correction for the finite basis (the Pulay stress):
       N       E                     dE             d eps       ncg     rms          rms(c)
DAV:   1    -0.853549899446E+02   -0.85355E+02   -0.17324E+00  2112   0.208E+01    0.101E+00
DAV:   2    -0.853249078244E+02    0.30082E-01   -0.22182E-01  2168   0.888E+00    0.619E-01
DAV:   3    -0.853252654731E+02   -0.35765E-03   -0.27645E-02  2480   0.180E+00    0.446E-01
DAV:   4    -0.853254501041E+02   -0.18463E-03   -0.25597E-03  2304   0.599E-01    0.231E-01
DAV:   5    -0.853255657175E+02   -0.11561E-03   -0.35259E-04  2376   0.143E-01    0.784E-02
DAV:   6    -0.853255495507E+02    0.16167E-04   -0.22462E-05  2192   0.312E-02    0.211E-02
DAV:   7    -0.853255478983E+02    0.16524E-05   -0.22596E-06  1144   0.130E-02
   1 F= -.85325548E+02 E0= -.85325548E+02  d E =-.162287E-12
  in kB       8.61514     8.61514     8.57388     0.00000     0.00000     0.00000
  external pressure =        8.60 kB  Pullay stress =        0.00 kB

LiLa3GeSe7 at 1 GPa, as DFT relaxed it:
P63; a 10.699, b 10.699, c 6.084, α 90.0, β 90.0, γ 120.0
Li 2a 0.000 0.000 0.613
La 6c 0.358 0.132 0.873
Ge 2b 0.667 0.333 0.458
Se 2b 0.667 0.333 0.078
Se 6c 0.156 0.248 0.854
Se 6c 0.520 0.420 0.608
Li has 6 Se at 2.75–2.80 Å; La has 8 Se at 2.98–3.32 Å; Ge has 4 Se at 2.32–2.37 Å.

VASP's OSZICAR for LiLa3GeSe7 at 1 GPa, and the stress from its OUTCAR, to which the script adds a correction for the finite basis (the Pulay stress):
       N       E                     dE             d eps       ncg     rms          rms(c)
DAV:   1    -0.451876146397E+03   -0.45188E+03   -0.11778E+01  4072   0.313E+01    0.341E+00
DAV:   2    -0.451631759888E+03    0.24439E+00   -0.21713E+00  4056   0.242E+01    0.440E+00
DAV:   3    -0.451623845146E+03    0.79147E-02   -0.70923E-01  4456   0.880E+00    0.497E+00
DAV:   4    -0.451633548470E+03   -0.97033E-02   -0.12498E-01  4424   0.490E+00    0.459E+00
DAV:   5    -0.451559699028E+03    0.73849E-01   -0.26310E-01  4288   0.538E+00    0.381E+00
DAV:   6    -0.451599594843E+03   -0.39896E-01   -0.63212E-01  4464   0.524E+00    0.164E+00
DAV:   7    -0.451553290758E+03    0.46304E-01   -0.20082E-01  4248   0.568E+00    0.927E-01
DAV:   8    -0.451542718427E+03    0.10572E-01   -0.10276E-01  4312   0.324E+00    0.318E-01
DAV:   9    -0.451544441578E+03   -0.17232E-02   -0.29048E-02  4464   0.225E+00    0.303E-01
DAV:  10    -0.451545390252E+03   -0.94867E-03   -0.70227E-03  4464   0.115E+00    0.390E-01
DAV:  11    -0.451546620515E+03   -0.12303E-02   -0.32161E-03  4464   0.575E-01    0.366E-01
DAV:  12    -0.451545939065E+03    0.68145E-03   -0.20936E-03  4088   0.603E-01    0.274E-01
DAV:  13    -0.451545722033E+03    0.21703E-03   -0.12552E-03  4464   0.293E-01    0.221E-01
DAV:  14    -0.451545724118E+03   -0.20852E-05   -0.42629E-04  4200   0.284E-01    0.227E-01
DAV:  15    -0.451545736013E+03   -0.11895E-04   -0.13581E-04  3640   0.130E-01    0.181E-01
DAV:  16    -0.451545743721E+03   -0.77087E-05   -0.30318E-05  2568   0.788E-02    0.163E-01
DAV:  17    -0.451545691697E+03    0.52025E-04   -0.77776E-05  2424   0.108E-01    0.967E-02
DAV:  18    -0.451545670803E+03    0.20894E-04   -0.11139E-05  2184   0.629E-02    0.934E-02
DAV:  19    -0.451545651124E+03    0.19679E-04   -0.39953E-05  2544   0.758E-02    0.720E-02
DAV:  20    -0.451545651346E+03   -0.22269E-06   -0.64273E-06  2088   0.494E-02
   1 F= -.45154565E+03 E0= -.45154565E+03  d E =-.178190E-15
  in kB      10.34693    10.34693    10.31029     0.00000     0.00000     0.00000
  external pressure =       10.33 kB  Pullay stress =        0.00 kB

Y2Se3 at 1 GPa, as DFT relaxed it:
Pnma; a 11.060, b 4.000, c 10.882, α 90.0, β 90.0, γ 90.0
Y 4c 0.806 0.750 0.498
Y 4c 0.487 0.750 0.688
Se 4c 0.726 0.750 0.803
Se 4c 0.381 0.750 0.444
Se 4c 0.045 0.750 0.374
Y has 7 or 8 Se at 2.86–3.44 Å.

VASP's OSZICAR for Y2Se3 at 1 GPa, and the stress from its OUTCAR, to which the script adds a correction for the finite basis (the Pulay stress):
       N       E                     dE             d eps       ncg     rms          rms(c)
DAV:   1    -0.374445208375E+03   -0.37445E+03   -0.56701E+00  3712   0.767E+00    0.204E+00
DAV:   2    -0.374309995817E+03    0.13521E+00   -0.44075E-01  4488   0.165E+00    0.127E+00
DAV:   3    -0.374301954301E+03    0.80415E-02   -0.77114E-02  4416   0.621E-01    0.172E+00
DAV:   4    -0.374303452166E+03   -0.14979E-02   -0.25599E-03  4856   0.123E-01    0.141E+00
DAV:   5    -0.374303303603E+03    0.14856E-03   -0.19061E-02  4472   0.392E-01    0.718E-01
DAV:   6    -0.374303110663E+03    0.19294E-03   -0.12778E-03  4248   0.971E-02    0.213E-01
DAV:   7    -0.374303106084E+03    0.45794E-05   -0.10153E-04  4504   0.235E-02    0.150E-01
DAV:   8    -0.374303107188E+03   -0.11039E-05   -0.28846E-05  3808   0.139E-02
   1 F= -.37430311E+03 E0= -.37430311E+03  d E =-.262586E-18
  in kB       9.84187     8.36963    10.21393     0.00000    -0.00000     0.00000
  external pressure =        9.48 kB  Pullay stress =        0.00 kB

LaSeCl at 1 GPa, as DFT relaxed it:
Pnma; a 7.567, b 4.334, c 9.061, α 90.0, β 90.0, γ 90.0
La 4c 0.758 0.250 0.869
Se 4c 0.959 0.250 0.172
Cl 4c 0.365 0.250 0.940
La has 9 Se/Cl at 2.91–3.25 Å.

VASP's OSZICAR for LaSeCl at 1 GPa, and the stress from its OUTCAR, to which the script adds a correction for the finite basis (the Pulay stress):
       N       E                     dE             d eps       ncg     rms          rms(c)
DAV:   1    -0.227910034539E+03   -0.22791E+03   -0.67336E+00  3112   0.179E+01    0.530E+00
DAV:   2    -0.227814078503E+03    0.95956E-01   -0.99869E-01  3208   0.160E+01    0.214E+00
DAV:   3    -0.227771084193E+03    0.42994E-01   -0.35043E-01  3264   0.481E+00    0.162E+00
DAV:   4    -0.227778999471E+03   -0.79153E-02   -0.54141E-02  3152   0.289E+00    0.980E-01
DAV:   5    -0.227777333856E+03    0.16656E-02   -0.25830E-02  3248   0.127E+00    0.692E-01
DAV:   6    -0.227778392750E+03   -0.10589E-02   -0.88340E-03  3216   0.971E-01    0.602E-01
DAV:   7    -0.227778236265E+03    0.15649E-03   -0.12929E-03  3264   0.366E-01    0.235E-01
DAV:   8    -0.227778170627E+03    0.65638E-04   -0.85587E-04  3208   0.281E-01    0.273E-01
DAV:   9    -0.227778185084E+03   -0.14457E-04   -0.13637E-04  2944   0.143E-01    0.115E-01
DAV:  10    -0.227778188785E+03   -0.37002E-05   -0.18958E-05  1848   0.671E-02    0.615E-02
DAV:  11    -0.227778188597E+03    0.18764E-06   -0.84308E-06  1720   0.598E-02
   1 F= -.22777819E+03 E0= -.22777819E+03  d E =-.624788E-15
  in kB       9.83080     9.22647     9.55518     0.00000     0.00000     0.00000
  external pressure =        9.54 kB  Pullay stress =        0.00 kB

LiCl at 1 GPa, as DFT relaxed it:
Fm-3m; a 5.041, b 5.041, c 5.041, α 90.0, β 90.0, γ 90.0
Li 4a 0.000 0.000 0.000
Cl 4b 0.500 0.000 0.000
Li has 6 Cl at 2.52 Å.

VASP's OSZICAR for LiCl at 1 GPa, and the stress from its OUTCAR, to which the script adds a correction for the finite basis (the Pulay stress):
       N       E                     dE             d eps       ncg     rms          rms(c)
DAV:   1    -0.140420708533E+02   -0.14042E+02   -0.30714E-01  1888   0.232E+00    0.123E+00
DAV:   2    -0.140376764069E+02    0.43944E-02   -0.19866E-02  2656   0.401E-01    0.815E-01
DAV:   3    -0.140382900859E+02   -0.61368E-03   -0.69922E-03  2272   0.236E-01    0.269E-01
DAV:   4    -0.140384607761E+02   -0.17069E-03   -0.38492E-04  2288   0.739E-02    0.114E-01
DAV:   5    -0.140385313207E+02   -0.70545E-04   -0.73478E-05  2240   0.458E-02    0.195E-02
DAV:   6    -0.140385319822E+02   -0.66149E-06   -0.81021E-07  2528   0.441E-03    0.646E-03
DAV:   7    -0.140385324741E+02   -0.49189E-06   -0.58743E-08  1808   0.113E-03
   1 F= -.14038532E+02 E0= -.14038532E+02  d E =-.920910E-29
  in kB       9.33126     9.33126     9.33126    -0.00000     0.00000     0.00000
  external pressure =        9.33 kB  Pullay stress =        0.00 kB
